# The study of a defect in HSE06 for S1: LiGaPdI4

Its self-consistent runs, the preliminary ones and those for corrections included. Energies and band edges depend on the cutoff and k-points, and different programs and functionals share no zero. A gap that is reported also takes in k-points off these meshes
| Program | Functional | Cutoff (eV) | Cell | Å³/atom | k-points | Energy (eV) | Band edges on its mesh (eV) | Pressure (GPa) | Largest force (eV/Å) |
| --- | --- | --- | --- | --- | --- | --- | --- | --- | --- |
| Our DFT code | r2scan+rvv10 | 500 | Li4Pd4Ga4I16 | 30.768 | 6 | −164347.24447 | 6.2511 7.0514 | −0.312 | 0.0392 |
| Our DFT code | r2scan+rvv10 | 500 | Li4Pd4Ga4I16 | 30.325 | 9 | −164347.26432 | 6.4394 7.2242 | −0.001 | 0.0010 |
| Our DFT code | r2scan+rvv10 | 500 | Li4Pd4Ga4I16 | 30.325 | 15 | −164347.26448 | 6.4394 7.2242 | −0.001 | 0.0010 |
| Our DFT code | r2scan+rvv10 | 500 | Li4Pd4Ga4I16 | 30.325 | 12 | −164347.26441 | 6.4394 7.2242 | −0.001 | 0.0011 |
| Our DFT code | r2scan (the frozen core as stored) | 500 | Li4Pd4Ga4I16 | 30.325 | 6 | −164392.61273 | 6.4523 7.2493 | 0.833 | 0.0186 |
| Our DFT code | r2scan (the frozen core as stored) | 500 | Li4Pd4Ga4I16 | 30.325 | 12 | −164392.61835 | 6.4521 7.2492 | 0.829 | 0.0189 |
| Our DFT code | r2scan (the frozen core as stored) | 500 | Li4Pd4Ga4I16 | 30.325 | 12 | −164392.61835 | 6.4521 7.2492 |  |  |
| Our DFT code | hse06 (the frozen core as stored) | 500 | Li4Pd4Ga4I16 | 30.325 | 3 | −164154.48478 | 6.1042 7.3109 |  |  |
| Our DFT code | hse06 (U for its start only, the frozen core as stored) | 500 | Li4Pd4Ga4I16 | 30.325 | 3 | −164154.48478 | 6.1042 7.3109 |  |  |
| Our DFT code | r2scan (the frozen core as stored) | 500 | Li4Pd4Ga4I16 | 30.325 | 10 | −164392.61778 | 6.4521 7.2492 | 0.830 | 0.0192 |
| VASP | r2scan | 330 | Li4Pd4Ga4I16 | 30.325 | 10 | −559.48869 |  | 0.779 | 0.0413 |
| VASP | r2scan+rvv10 | 330 | Li4Pd4Ga4I16 | 30.325 | 10 | −552.97956 |  | 0.081 | 0.0193 |
| Our DFT code | r2scan | 500 | Li4Pd4Ga4I16 | 30.325 | 6 | −164392.61770 | 6.4532 7.2509 | 0.838 | 0.0202 |
| Our DFT code | r2scan | 500 | Li4Pd4Ga4I16 | 30.325 | 12 | −164392.62333 | 6.4531 7.2509 | 0.834 | 0.0205 |
| Our DFT code | r2scan | 500 | Li4Pd4Ga4I16 | 30.325 | 9 | −164392.62323 | 6.4531 7.2509 |  |  |
| Our DFT code | r2scan | 500 | Li4Pd4Ga4I16 | 30.325 | 12 | −164392.62333 | 6.4530 7.2509 |  |  |

Its other runs
| Program | Run | Functional | Cutoff or basis | Atoms | k-mesh | Charge | Energy (eV) | Levels round the gap (eV) |
| --- | --- | --- | --- | --- | --- | --- | --- | --- |
| VASP | supercell | pbesol | 300 eV | 56 | one point |  | −181.40718 | 3.127 3.241 4.220 4.400 |
| VASP | supercell | pbesol | 300 eV | 55 | one point |  | −175.15098 | 2.945 3.084 4.047 4.228 |
| VASP | supercell | pbesol | 300 eV | 55 | one point |  | −175.15123 | 2.945 3.083 4.052 4.229 |
| VASP | supercell | pbesol | 300 eV | 55 | one point |  | −175.15117 | 2.945 3.083 4.047 4.227 |
| VASP | supercell | pbesol | 300 eV | 55 | one point | +2 | −181.26658 | 2.853 2.892 3.042 4.078 |
| VASP | supercell | pbesol | 300 eV | 55 | one point | +2 | −181.26940 | 2.855 2.888 3.043 4.075 |
| VASP | supercell | pbesol | 300 eV | 55 | one point | +2 | −181.26679 | 2.853 2.892 3.042 4.078 |
| VASP | supercell | pbesol | 300 eV | 55 | one point | -2 | −167.25302 | 3.021 3.762 4.175 4.282 |
| VASP | supercell | pbesol | 300 eV | 55 | one point | -2 | −167.24880 | 3.029 3.800 4.173 4.283 |
| VASP | supercell | pbesol | 300 eV | 55 | one point | -2 | −167.25091 | 3.025 3.783 4.176 4.285 |
| VASP | supercell | pbesol | 300 eV | 55 | one point | -1 | −171.15427 | 3.049 3.950 4.187 4.308; 2.954 3.067 4.001 4.220 |
| VASP | supercell | pbesol | 300 eV | 55 | one point | -1 | −171.15469 | 3.051 3.941 4.186 4.306; 2.955 3.068 3.994 4.219 |
| VASP | supercell | pbesol | 300 eV | 55 | one point | -1 | −171.15374 | 3.046 3.942 4.183 4.304; 2.952 3.064 3.994 4.216 |
| VASP | supercell | pbesol | 300 eV | 55 | one point | +1 | −178.23368 | 2.891 3.024 4.060 4.223; 2.909 2.933 3.081 4.076 |
| VASP | supercell | pbesol | 300 eV | 55 | one point | +1 | −178.23308 | 2.893 3.026 4.061 4.225; 2.909 2.935 3.082 4.078 |
| VASP | supercell | r2scan+rvv10 | 330 eV | 56 | one point |  | −1105.97591 | 3.209 3.334 4.430 4.700 |
| VASP | supercell | r2scan+rvv10 | 330 eV | 55 | one point |  | −1083.11324 | 3.039 3.166 4.274 4.481 |
| VASP | supercell | r2scan+rvv10 | 330 eV | 55 | one point | -2 | −1074.82649 | 3.135 3.982 4.402 4.545 |
| VASP | supercell | r2scan+rvv10 | 330 eV | 55 | one point | -1 | −1078.91458 | 3.135 4.130 4.418 4.557; 3.057 3.164 4.232 4.473 |
| VASP | supercell | pbesol | 300 eV | 56 | one point |  | −181.40608 | 3.126 3.241 4.218 4.400 |
| VASP | supercell | hse06 | 330 eV | 55 | one point |  | −190.65904 | 2.627 2.784 4.407 4.635 |
| VASP | supercell | hse06 | 330 eV | 55 | one point | -1 | −186.38185 | 2.733 4.031 4.502 4.661; 2.651 2.784 4.357 4.607 |
| VASP | supercell | hse06 | 330 eV | 56 | one point |  | −197.16806 | 2.813 2.966 4.544 4.860 |
| VASP | supercell | hse06 | 330 eV | 55 | one point | -2 | −182.32331 | 2.737 3.840 4.476 4.661 |
